# Infrared spectrum and reflectivity: Yb4Pb3Se3N12, polymorph S25

The nominal charges in Yb4Pb3Se3N12 are Yb +3, Pb +4, Se +4 and N -3.

Settings, polymorph S25 of Yb4Pb3Se3N12
Our DFT code, 500 eV, 0 K, no spin–orbit coupling; structure and forces: r²SCAN+rVV10 with a Hubbard U of 4.37 eV on Yb; field response: HSE06
U of 4.37 eV on Yb: the same as in the magnetic calculations, where it is matched to HSE06
collinear spins, 0.0 μB in the cell: opposed moments (2 Yb up, 2 Yb down), reached from a start in another order; the lowest order of the magnetic calculations needs a larger cell
error bars cover: for a frequency the k-mesh, cutoff, step and force noise, and for strengths the field's k-mesh; never the functional's error or temperature
not calculated: line widths, overtones, free carriers

Strongest infrared lines, then the highest, polymorph S25 of Yb4Pb3Se3N12 (63 allowed)
cm⁻¹           symmetry  km/mol per formula unit  share  kinetic energy; motion
382.4          A         4063                     32%    N 94%; stretches Yb–N
302.1          A         2443                     19%    N 94%; stretches Yb–N
322.3          A         2022                     16%    N 96%; stretches Yb–N
56.7 ± 5.1     A         584                      5%     Se 63%, Pb 22%, N 15%
95.9           A         495                      4%     Se 83%
2412.0 ± 27.6  A         0.0013                   0%     N 100%; stretches N–N
2411.0         A         0.0063                   0%     N 100%; stretches N–N
2405.7         A         0.193                    0%     N 100%; stretches N–N
whole strength: 12532 ± 35 km/mol per formula unit, unsettled on its k-mesh (the bar is only the change on another k-mesh)
modes within their noise of zero: 10i cm⁻¹ (A), 10 cm⁻¹ (A), 11 cm⁻¹ (A), 14 cm⁻¹ (A), 28 cm⁻¹ (A)
widest bands in which a diagonal entry of the undamped permittivity is negative (a weak mode's narrow break can end one,
  so the unbroken band may be wider): 383–448 cm⁻¹ along x; 323–397 cm⁻¹ along y; 495–504 cm⁻¹ along z
highest longitudinal mode: 2412 cm⁻¹ (4.1 µm)
